# Phonons of CdO in DFT: BaMgZnCd2O5

Calculated with VASP (r²SCAN+rVV10) and phonopy.

## The displacements

| Run | Atom | Displacement (Å) | Energy above the undisplaced cell (meV) | Restoring force over displacement (eV/Å²) | Electronic steps |
| --- | --- | --- | --- | --- | --- |
| 1 | O 1 | 0.0000 0.0141 0.0141 | 1.42 | 6.821 | 9 |
| 2 | Cd 28 | 0.0000 0.0141 0.0141 | 1.77 | 8.564 | 9 |
| 3 | O 1 | 0.0000 −0.0141 −0.0141 | 1.42 | 6.822 | 9 |
| 4 | Cd 28 | 0.0000 −0.0141 −0.0141 | 1.77 | 8.563 | 9 |

## The run that the report quotes

```
DAV:   3    -0.759444659154E+03    0.82819E-02   -0.69335E-02  3896   0.814E-01    0.966E-01
DAV:   4    -0.759444566472E+03    0.92681E-04   -0.66503E-03  4160   0.513E-01    0.172E-01
DAV:   5    -0.759444592114E+03   -0.25642E-04   -0.15502E-03  3768   0.141E-01    0.592E-02
DAV:   6    -0.759444619692E+03   -0.27578E-04   -0.37065E-04  4216   0.648E-02    0.521E-02
DAV:   7    -0.759444609768E+03    0.99240E-05   -0.73188E-05  3720   0.464E-02    0.834E-03
DAV:   8    -0.759444601565E+03    0.82030E-05   -0.91295E-06  3040   0.100E-02    0.369E-03
DAV:   9    -0.759444601421E+03    0.14429E-06   -0.88522E-07  1896   0.458E-03
   1 F= -.75944460E+03 E0= -.75944252E+03  d E =-.415572E-02
```

```
  FREE ENERGIE OF THE ION-ELECTRON SYSTEM (eV)
  ---------------------------------------------------
  free  energy   TOTEN  =      -759.44460142 eV

  energy  without entropy=     -759.44044570  energy(sigma->0) =     -759.44252356
 POSITION                                       TOTAL-FORCE (eV/Angst)
 -----------------------------------------------------------------------------------
      2.34427      2.34427      2.34427        -0.000000      0.005517      0.029123
      2.34427      4.68855      4.68855         0.000000     -0.005987     -0.006068
      2.34427      7.03282      7.03282         0.000000      0.025430      0.006069
      4.68855      2.34427      4.68855        -0.003651      0.000025     -0.002446
      4.68855      4.68855      7.03282         0.003573     -0.002376      0.000016
      4.68855      7.03282      9.37709        -0.000030      0.002240      0.002280
      7.03282      2.34427      7.03282         0.000072      0.005806      0.005806
      7.03282      4.68855      9.37709         0.005143     -0.002783     -0.002783
      7.03282      7.03282     11.72137        -0.004960     -0.002801     -0.002801
      4.68855      4.68855      2.34427        -0.005143     -0.002783     -0.002783
      4.68855      7.03282      4.68855         0.004960     -0.002801     -0.002801
      4.68855      9.37709      7.03282        -0.000072      0.005806      0.005806
      7.03282      4.68855      4.68855         0.000030      0.002280      0.002240
      7.03282      7.03282      7.03282         0.003651     -0.002446      0.000025
      7.03282      9.37709      9.37709        -0.003573      0.000016     -0.002376
      9.37709      4.68855      7.03282        -0.000000      0.029123      0.005517
      9.37709      7.03282      9.37709         0.000000     -0.006068     -0.005987
      9.37709      9.37709     11.72137         0.000000      0.006069      0.025430
      7.03282      7.03282      2.34427         0.000030      0.002240      0.002280
      7.03282      9.37709      4.68855         0.003651      0.000025     -0.002446
      7.03282     11.72137      7.03282        -0.003573     -0.002376      0.000016
      9.37709      7.03282      4.68855         0.000000      0.001186      0.001186
      9.37709      9.37709      7.03282         0.000000     -0.001648     -0.001648
      9.37709     11.72137      9.37709         0.000000      0.001215      0.001215
     11.72137      7.03282      7.03282        -0.003651     -0.002446      0.000025
     11.72137      9.37709      9.37709         0.003573      0.000016     -0.002376
     11.72137     11.72137     11.72137        -0.000030      0.002280      0.002240
      2.34427      2.35842      0.01414         0.000000     -0.121112     -0.121112
      2.34427      4.68855      2.34427         0.000000      0.023735      0.023735
      2.34427      7.03282      4.68855         0.000000      0.023054      0.023054
      4.68855      2.34427      2.34427         0.017163     -0.003765      0.006288
      4.68855      4.68855      4.68855         0.000041      0.002536      0.002574
      4.68855      7.03282      7.03282        -0.016954      0.006362     -0.003640
      7.03282      2.34427      4.68855         0.016954     -0.003640      0.006362
      7.03282      4.68855      7.03282        -0.017163      0.006288     -0.003765
      7.03282      7.03282      9.37709        -0.000041      0.002574      0.002536
      4.68855      4.68855      0.00000         0.017163      0.006288     -0.003765
      4.68855      7.03282      2.34427         0.000041      0.002574      0.002536
      4.68855      9.37709      4.68855        -0.016954     -0.003640      0.006362
      7.03282      4.68855      2.34427         0.003285     -0.000742     -0.000742
      7.03282      7.03282      4.68855        -0.003300     -0.000734     -0.000734
      7.03282      9.37709      7.03282        -0.000072      0.001613      0.001613
      9.37709      4.68855      4.68855         0.000000     -0.010781     -0.010690
      9.37709      7.03282      7.03282        -0.000000      0.008422      0.001596
      9.37709      9.37709      9.37709        -0.000000      0.001625      0.008409
      0.00000      0.00000      0.00000         0.016954      0.006362     -0.003640
      0.00000      2.34427      2.34427        -0.017163     -0.003765      0.006288
      0.00000      4.68855      4.68855        -0.000041      0.002536      0.002574
      2.34427      0.00000      2.34427         0.000000     -0.010690     -0.010781
      2.34427      2.34427      4.68855        -0.000000      0.001596      0.008422
      2.34427      4.68855      7.03282        -0.000000      0.008409      0.001625
      4.68855      0.00000      4.68855         0.003300     -0.000734     -0.000734
      4.68855      2.34427      7.03282         0.000072      0.001613      0.001613
      4.68855      4.68855      9.37709        -0.003285     -0.000742     -0.000742
 -----------------------------------------------------------------------------------
    total drift:                                0.000000     -0.000363     -0.000364
```

## Frequencies at the wave vectors that the supercell holds, in THz

(0.000, 0.333, 0.333): 2.63 2.63 5.06 9.64 9.64 12.25

(0.333, 0.333, 0.333): 2.78 2.78 5.41 7.33 7.33 13.94

(−0.333, 0.333, −0.333): 3.29 4.08 5.01 8.25 11.24 12.14
